# Inelastic neutron scattering: BaTi12Zn4, polymorph S688

BaTi12Zn4 is treated as an alloy, with no charges.

Inelastic neutron scattering of polymorph S688: peaks of a powder's coherent one-phonon spectrum at 20 K, from the learned potential's phonons, averaged over Q from 2 to 10 1/Å
A peak is a bin, 0.48 meV wide, that stands over three combined standard errors above the dip between it and any higher one. The search starts after the first bin that lies wholly above 0.1 THz, and at most the ten highest are listed.
| Energy (meV) | THz | S (fm² per meV and atom) | Standard error of S over ten batches of directions |
| --- | --- | --- | --- |
| 4.6 | 1.11 | 0.0711 | ±0.0027 |
| 7.0 | 1.70 | 0.0669 | ±0.0019 |
| 12.8 | 3.10 | 0.0827 | ±0.0008 |
| 15.7 | 3.80 | 0.0772 | ±0.0010 |
| 20.6 | 4.97 | 0.0556 | ±0.0014 |
| 22.0 | 5.32 | 0.0419 | ±0.0009 |
| 24.4 | 5.91 | 0.0329 | ±0.0008 |
| 29.3 | 7.08 | 0.0338 | ±0.0006 |
| 30.2 | 7.31 | 0.0377 | ±0.0010 |
| 33.6 | 8.13 | 0.0148 | ±0.0004 |

Limits and warnings
The bars cover the sampling alone. Incoherent scattering, absorption, scattering by several phonons and the modes' widths are left out, as is which Q and E an instrument can reach.

Wall time and hardware
The phonons, the pair distributions and the neutron spectra together, in the learned potential, for S688 (34 atoms in the cell): 63 s on one H100 and 20 CPU cores, both shared with up to five other calculations.
